# Phonons of F1-1 in DFT: Mg5Sn4O2F14

Calculated with VASP (r²SCAN+rVV10) and phonopy.

## The displacements

| Run | Atom | Displacement (Å) | Energy above the undisplaced cell (meV) | Restoring force over displacement (eV/Å²) | Electronic steps |
| --- | --- | --- | --- | --- | --- |
| 1 | O 1 | 0.0200 0.0000 −0.0000 | 2.06 | 10.812 | 14 |
| 2 | O 1 | −0.0097 0.0175 0.0000 | 2.38 | 12.466 | 12 |
| 3 | O 1 | 0.0018 0.0001 0.0199 | 2.09 | 11.408 | 17 |
| 4 | O 3 | 0.0200 0.0000 −0.0000 | 2.16 | 10.600 | 12 |
| 5 | O 3 | −0.0097 0.0175 0.0000 | 1.39 | 5.635 | 16 |
| 6 | O 3 | 0.0018 0.0001 0.0199 | 1.97 | 11.145 | 16 |
| 7 | O 5 | 0.0200 0.0000 −0.0000 | 2.21 | 10.987 | 15 |
| 8 | O 5 | −0.0097 0.0175 0.0000 | 2.13 | 11.280 | 15 |
| 9 | O 5 | 0.0018 0.0001 0.0199 | 1.74 | 9.744 | 14 |
| 10 | O 7 | 0.0200 0.0000 −0.0000 | 2.90 | 14.608 | 18 |
| 11 | O 7 | −0.0097 0.0175 0.0000 | 2.21 | 9.550 | 15 |
| 12 | O 7 | 0.0018 0.0001 0.0199 | 1.63 | 10.017 | 12 |
| 13 | F 9 | 0.0200 0.0000 −0.0000 | 1.54 | 7.927 | 15 |
| 14 | F 9 | −0.0097 0.0175 0.0000 | 1.59 | 8.239 | 18 |
| 15 | F 9 | 0.0018 0.0001 0.0199 | 0.91 | 4.107 | 15 |
| 16 | F 11 | 0.0200 0.0000 −0.0000 | 1.67 | 8.511 | 16 |
| 17 | F 11 | −0.0097 0.0175 0.0000 | 2.51 | 12.661 | 16 |
| 18 | F 11 | 0.0018 0.0001 0.0199 | 0.85 | 4.365 | 14 |
| 19 | F 13 | 0.0200 0.0000 −0.0000 | 1.49 | 7.631 | 16 |
| 20 | F 13 | −0.0097 0.0175 0.0000 | 0.81 | 3.800 | 13 |
| 21 | F 13 | 0.0018 0.0001 0.0199 | 2.76 | 12.871 | 15 |
| 22 | F 15 | 0.0200 0.0000 −0.0000 | 1.68 | 7.761 | 18 |
| 23 | F 15 | −0.0097 0.0175 0.0000 | 1.41 | 7.480 | 17 |
| 24 | F 15 | 0.0018 0.0001 0.0199 | 2.72 | 12.931 | 16 |
| 25 | F 17 | 0.0200 0.0000 −0.0000 | 1.60 | 8.265 | 14 |
| 26 | F 17 | −0.0097 0.0175 0.0000 | 0.87 | 3.982 | 12 |
| 27 | F 17 | 0.0018 0.0001 0.0199 | 2.53 | 13.032 | 13 |
| 28 | F 19 | 0.0200 0.0000 −0.0000 | 1.57 | 8.173 | 18 |
| 29 | F 19 | −0.0097 0.0175 0.0000 | 1.70 | 7.839 | 15 |
| 30 | F 19 | 0.0018 0.0001 0.0199 | 2.56 | 13.013 | 14 |
| 31 | F 21 | 0.0200 0.0000 −0.0000 | 1.49 | 7.511 | 17 |
| 32 | F 21 | −0.0097 0.0175 0.0000 | 0.89 | 4.397 | 14 |
| 33 | F 21 | 0.0018 0.0001 0.0199 | 1.73 | 7.906 | 11 |
| 34 | F 23 | 0.0200 0.0000 −0.0000 | 1.51 | 7.626 | 15 |
| 35 | F 23 | −0.0097 0.0175 0.0000 | 2.12 | 10.908 | 18 |
| 36 | F 23 | 0.0018 0.0001 0.0199 | 1.57 | 8.469 | 17 |
| 37 | F 25 | 0.0200 0.0000 −0.0000 | 0.46 | 2.749 | 13 |
| 38 | F 25 | −0.0097 0.0175 0.0000 | 0.93 | 5.072 | 11 |
| 39 | F 25 | 0.0018 0.0001 0.0199 | 1.71 | 9.283 | 15 |
| 40 | F 27 | 0.0200 0.0000 −0.0000 | 0.43 | 2.810 | 13 |
| 41 | F 27 | −0.0097 0.0175 0.0000 | 1.01 | 4.923 | 18 |
| 42 | F 27 | 0.0018 0.0001 0.0199 | 1.64 | 9.365 | 15 |
| 43 | F 29 | 0.0200 0.0000 −0.0000 | 0.75 | 3.248 | 16 |
| 44 | F 29 | −0.0097 0.0175 0.0000 | 0.96 | 4.543 | 14 |
| 45 | F 29 | 0.0018 0.0001 0.0199 | 1.84 | 8.626 | 16 |
| 46 | F 31 | 0.0200 0.0000 −0.0000 | 1.65 | 8.212 | 14 |
| 47 | F 31 | −0.0097 0.0175 0.0000 | 1.77 | 10.327 | 13 |
| 48 | F 31 | 0.0018 0.0001 0.0199 | 0.36 | 2.577 | 17 |
| 49 | F 33 | 0.0200 0.0000 −0.0000 | 1.51 | 7.232 | 14 |
| 50 | F 33 | −0.0097 0.0175 0.0000 | 1.07 | 3.550 | 18 |
| 51 | F 33 | 0.0018 0.0001 0.0199 | 1.10 | 3.586 | 19 |
| 52 | F 35 | 0.0200 0.0000 −0.0000 | 1.38 | 6.787 | 15 |
| 53 | F 35 | −0.0097 0.0175 0.0000 | 1.50 | 7.604 | 14 |
| 54 | F 35 | 0.0018 0.0001 0.0199 | 1.56 | 7.255 | 15 |
| 55 | F 37 | 0.0200 0.0000 −0.0000 | 1.49 | 7.380 | 15 |
| 56 | F 37 | −0.0097 0.0175 0.0000 | 2.44 | 11.652 | 18 |
| 57 | F 37 | 0.0018 0.0001 0.0199 | 1.66 | 8.837 | 14 |
| 58 | F 39 | 0.0200 0.0000 −0.0000 | 1.58 | 7.607 | 13 |
| 59 | F 39 | −0.0097 0.0175 0.0000 | 0.85 | 4.092 | 12 |
| 60 | F 39 | 0.0018 0.0001 0.0199 | 1.50 | 8.067 | 11 |
| 61 | F 41 | 0.0200 0.0000 −0.0000 | 1.48 | 7.689 | 13 |
| 62 | F 41 | −0.0097 0.0175 0.0000 | 1.54 | 7.723 | 12 |
| 63 | F 41 | 0.0018 0.0001 0.0199 | 1.53 | 7.767 | 18 |
| 64 | F 43 | 0.0200 0.0000 −0.0000 | 1.45 | 7.781 | 12 |
| 65 | F 43 | −0.0097 0.0175 0.0000 | 1.66 | 8.498 | 18 |
| 66 | F 43 | 0.0018 0.0001 0.0199 | 1.48 | 7.589 | 14 |
| 67 | F 45 | 0.0200 0.0000 −0.0000 | 1.52 | 7.249 | 21 |
| 68 | F 45 | −0.0097 0.0175 0.0000 | 2.26 | 11.164 | 13 |
| 69 | F 45 | 0.0018 0.0001 0.0199 | 0.84 | 4.090 | 14 |
| 70 | F 47 | 0.0200 0.0000 −0.0000 | 1.53 | 7.532 | 18 |
| 71 | F 47 | −0.0097 0.0175 0.0000 | 1.55 | 7.396 | 19 |
| 72 | F 47 | 0.0018 0.0001 0.0199 | 0.80 | 4.248 | 11 |
| 73 | F 49 | 0.0200 0.0000 −0.0000 | 0.51 | 1.372 | 15 |
| 74 | F 49 | −0.0097 0.0175 0.0000 | 1.15 | 7.665 | 15 |
| 75 | F 49 | 0.0018 0.0001 0.0199 | 1.30 | 6.481 | 18 |
| 76 | F 51 | 0.0200 0.0000 −0.0000 | 0.66 | 3.309 | 12 |
| 77 | F 51 | −0.0097 0.0175 0.0000 | 0.85 | 4.506 | 18 |
| 78 | F 51 | 0.0018 0.0001 0.0199 | 1.94 | 9.986 | 15 |
| 79 | F 53 | 0.0200 0.0000 −0.0000 | 1.35 | 6.770 | 17 |
| 80 | F 53 | −0.0097 0.0175 0.0000 | 1.61 | 7.444 | 15 |
| 81 | F 53 | 0.0018 0.0001 0.0199 | 1.50 | 7.116 | 12 |
| 82 | F 55 | 0.0200 0.0000 −0.0000 | 1.58 | 7.145 | 11 |
| 83 | F 55 | −0.0097 0.0175 0.0000 | 2.24 | 11.886 | 16 |
| 84 | F 55 | 0.0018 0.0001 0.0199 | 0.96 | 3.427 | 11 |
| 85 | F 57 | 0.0200 0.0000 −0.0000 | 1.08 | 6.311 | 11 |
| 86 | F 57 | −0.0097 0.0175 0.0000 | 0.46 | 2.787 | 17 |
| 87 | F 57 | 0.0018 0.0001 0.0199 | 0.63 | 3.497 | 18 |
| 88 | F 59 | 0.0200 0.0000 −0.0000 | 1.26 | 6.856 | 14 |
| 89 | F 59 | −0.0097 0.0175 0.0000 | 0.83 | 3.991 | 14 |
| 90 | F 59 | 0.0018 0.0001 0.0199 | 0.69 | 3.882 | 13 |
| 91 | F 61 | 0.0200 0.0000 −0.0000 | 1.41 | 7.760 | 15 |
| 92 | F 61 | −0.0097 0.0175 0.0000 | 0.87 | 3.829 | 13 |
| 93 | F 61 | 0.0018 0.0001 0.0199 | 0.58 | 2.622 | 15 |
| 94 | F 63 | 0.0200 0.0000 −0.0000 | 1.46 | 8.279 | 16 |
| 95 | F 63 | −0.0097 0.0175 0.0000 | 2.67 | 13.593 | 14 |
| 96 | F 63 | 0.0018 0.0001 0.0199 | 0.32 | 2.631 | 11 |
| 97 | Mg 65 | 0.0200 0.0000 −0.0000 | 2.68 | 13.366 | 14 |
| 98 | Mg 65 | −0.0097 0.0175 0.0000 | 2.60 | 13.355 | 14 |
| 99 | Mg 65 | 0.0018 0.0001 0.0199 | 2.04 | 9.942 | 12 |
| 100 | Mg 67 | 0.0200 0.0000 −0.0000 | 2.57 | 12.744 | 19 |
| 101 | Mg 67 | −0.0097 0.0175 0.0000 | 2.48 | 12.242 | 15 |
| 102 | Mg 67 | 0.0018 0.0001 0.0199 | 2.14 | 10.510 | 18 |
| 103 | Mg 69 | 0.0200 0.0000 −0.0000 | 2.64 | 13.110 | 12 |
| 104 | Mg 69 | −0.0097 0.0175 0.0000 | 2.46 | 12.183 | 13 |
| 105 | Mg 69 | 0.0018 0.0001 0.0199 | 2.12 | 11.062 | 14 |
| 106 | Mg 71 | 0.0200 0.0000 −0.0000 | 2.53 | 12.809 | 16 |
| 107 | Mg 71 | −0.0097 0.0175 0.0000 | 2.83 | 13.903 | 14 |
| 108 | Mg 71 | 0.0018 0.0001 0.0199 | 1.94 | 10.334 | 15 |
| 109 | Mg 73 | 0.0200 0.0000 −0.0000 | 2.99 | 15.065 | 12 |
| 110 | Mg 73 | −0.0097 0.0175 0.0000 | 1.76 | 9.067 | 18 |
| 111 | Mg 73 | 0.0018 0.0001 0.0199 | 2.04 | 11.139 | 12 |
| 112 | Mg 75 | 0.0200 0.0000 −0.0000 | 2.99 | 15.110 | 14 |
| 113 | Mg 75 | −0.0097 0.0175 0.0000 | 2.37 | 11.461 | 20 |
| 114 | Mg 75 | 0.0018 0.0001 0.0199 | 2.28 | 11.492 | 18 |
| 115 | Mg 77 | 0.0200 0.0000 −0.0000 | 2.24 | 11.055 | 18 |
| 116 | Mg 77 | −0.0097 0.0175 0.0000 | 2.32 | 11.799 | 11 |
| 117 | Mg 77 | 0.0018 0.0001 0.0199 | 2.67 | 13.955 | 15 |
| 118 | Mg 79 | 0.0200 0.0000 −0.0000 | 2.36 | 11.350 | 18 |
| 119 | Mg 79 | −0.0097 0.0175 0.0000 | 2.27 | 11.426 | 14 |
| 120 | Mg 79 | 0.0018 0.0001 0.0199 | 2.73 | 13.976 | 14 |
| 121 | Mg 81 | 0.0200 0.0000 −0.0000 | 2.24 | 10.138 | 14 |
| 122 | Mg 81 | −0.0097 0.0175 0.0000 | 1.85 | 10.121 | 14 |
| 123 | Mg 81 | 0.0018 0.0001 0.0199 | 3.25 | 15.065 | 16 |
| 124 | Mg 83 | 0.0200 0.0000 −0.0000 | 2.37 | 11.539 | 16 |
| 125 | Mg 83 | −0.0097 0.0175 0.0000 | 2.22 | 11.639 | 15 |
| 126 | Mg 83 | 0.0018 0.0001 0.0199 | 2.56 | 12.849 | 12 |
| 127 | Sn 85 | 0.0200 0.0000 −0.0000 | 1.85 | 10.737 | 16 |
| 128 | Sn 85 | −0.0097 0.0175 0.0000 | 3.97 | 17.494 | 18 |
| 129 | Sn 85 | 0.0018 0.0001 0.0199 | 2.50 | 10.623 | 18 |
| 130 | Sn 87 | 0.0200 0.0000 −0.0000 | 1.43 | 7.861 | 15 |
| 131 | Sn 87 | −0.0097 0.0175 0.0000 | 1.94 | 7.930 | 18 |
| 132 | Sn 87 | 0.0018 0.0001 0.0199 | 2.12 | 10.024 | 12 |
| 133 | Sn 89 | 0.0200 0.0000 −0.0000 | 2.10 | 11.100 | 25 |
| 134 | Sn 89 | −0.0097 0.0175 0.0000 | 2.01 | 12.641 | 15 |
| 135 | Sn 89 | 0.0018 0.0001 0.0199 | 1.79 | 11.771 | 15 |
| 136 | Sn 91 | 0.0200 0.0000 −0.0000 | 2.42 | 11.291 | 11 |
| 137 | Sn 91 | −0.0097 0.0175 0.0000 | 2.89 | 12.681 | 12 |
| 138 | Sn 91 | 0.0018 0.0001 0.0199 | 1.72 | 11.902 | 12 |
| 139 | Sn 93 | 0.0200 0.0000 −0.0000 | 2.10 | 10.063 | 11 |
| 140 | Sn 93 | −0.0097 0.0175 0.0000 | 2.24 | 13.634 | 18 |
| 141 | Sn 93 | 0.0018 0.0001 0.0199 | 2.61 | 10.343 | 19 |
| 142 | Sn 95 | 0.0200 0.0000 −0.0000 | 1.75 | 8.965 | 15 |
| 143 | Sn 95 | −0.0097 0.0175 0.0000 | 2.79 | 12.492 | 14 |
| 144 | Sn 95 | 0.0018 0.0001 0.0199 | 2.20 | 8.592 | 20 |
| 145 | Sn 97 | 0.0200 0.0000 −0.0000 | 1.85 | 8.477 | 19 |
| 146 | Sn 97 | −0.0097 0.0175 0.0000 | 2.37 | 13.441 | 13 |
| 147 | Sn 97 | 0.0018 0.0001 0.0199 | 2.11 | 8.635 | 12 |
| 148 | Sn 99 | 0.0200 0.0000 −0.0000 | 2.32 | 10.267 | 18 |
| 149 | Sn 99 | −0.0097 0.0175 0.0000 | 2.30 | 11.613 | 14 |
| 150 | Sn 99 | 0.0018 0.0001 0.0199 | 2.32 | 9.911 | 11 |
| 151 | O 1 | −0.0200 −0.0000 0.0000 | 2.33 | 11.101 | 18 |
| 152 | O 1 | 0.0097 −0.0175 −0.0000 | 2.73 | 12.870 | 11 |
| 153 | O 1 | −0.0018 −0.0001 −0.0199 | 2.56 | 11.819 | 19 |
| 154 | O 3 | −0.0200 −0.0000 0.0000 | 2.16 | 10.985 | 15 |
| 155 | O 3 | 0.0097 −0.0175 −0.0000 | 0.90 | 5.641 | 14 |
| 156 | O 3 | −0.0018 −0.0001 −0.0199 | 2.58 | 11.502 | 15 |
| 157 | O 5 | −0.0200 −0.0000 0.0000 | 2.15 | 10.789 | 14 |
| 158 | O 5 | 0.0097 −0.0175 −0.0000 | 2.35 | 11.197 | 18 |
| 159 | O 5 | −0.0018 −0.0001 −0.0199 | 2.22 | 9.644 | 13 |
| 160 | O 7 | −0.0200 −0.0000 0.0000 | 2.89 | 14.388 | 17 |
| 161 | O 7 | 0.0097 −0.0175 −0.0000 | 1.55 | 9.237 | 13 |
| 162 | O 7 | −0.0018 −0.0001 −0.0199 | 2.26 | 9.897 | 11 |
| 163 | F 9 | −0.0200 −0.0000 0.0000 | 1.54 | 7.519 | 17 |
| 164 | F 9 | 0.0097 −0.0175 −0.0000 | 1.60 | 7.761 | 18 |
| 165 | F 9 | −0.0018 −0.0001 −0.0199 | 0.69 | 4.057 | 15 |
| 166 | F 11 | −0.0200 −0.0000 0.0000 | 1.64 | 8.065 | 18 |
| 167 | F 11 | 0.0097 −0.0175 −0.0000 | 2.51 | 12.323 | 14 |
| 168 | F 11 | −0.0018 −0.0001 −0.0199 | 0.90 | 4.460 | 18 |
| 169 | F 13 | −0.0200 −0.0000 0.0000 | 1.64 | 7.852 | 14 |
| 170 | F 13 | 0.0097 −0.0175 −0.0000 | 0.76 | 4.007 | 15 |
| 171 | F 13 | −0.0018 −0.0001 −0.0199 | 2.41 | 12.763 | 14 |
| 172 | F 15 | −0.0200 −0.0000 0.0000 | 1.49 | 7.936 | 15 |
| 173 | F 15 | 0.0097 −0.0175 −0.0000 | 1.60 | 7.286 | 21 |
| 174 | F 15 | −0.0018 −0.0001 −0.0199 | 2.35 | 12.794 | 12 |
| 175 | F 17 | −0.0200 −0.0000 0.0000 | 1.66 | 8.027 | 15 |
| 176 | F 17 | 0.0097 −0.0175 −0.0000 | 0.70 | 3.973 | 17 |
| 177 | F 17 | −0.0018 −0.0001 −0.0199 | 2.69 | 13.205 | 12 |
| 178 | F 19 | −0.0200 −0.0000 0.0000 | 1.63 | 7.949 | 14 |
| 179 | F 19 | 0.0097 −0.0175 −0.0000 | 1.43 | 8.081 | 13 |
| 180 | F 19 | −0.0018 −0.0001 −0.0199 | 2.73 | 13.162 | 14 |
| 181 | F 21 | −0.0200 −0.0000 0.0000 | 1.46 | 7.279 | 14 |
| 182 | F 21 | 0.0097 −0.0175 −0.0000 | 0.89 | 4.422 | 14 |
| 183 | F 21 | −0.0018 −0.0001 −0.0199 | 1.50 | 8.258 | 16 |
| 184 | F 23 | −0.0200 −0.0000 0.0000 | 1.49 | 7.387 | 15 |
| 185 | F 23 | 0.0097 −0.0175 −0.0000 | 2.20 | 10.637 | 16 |
| 186 | F 23 | −0.0018 −0.0001 −0.0199 | 1.54 | 8.725 | 12 |
| 187 | F 25 | −0.0200 −0.0000 0.0000 | 0.65 | 2.792 | 12 |
| 188 | F 25 | 0.0097 −0.0175 −0.0000 | 1.02 | 5.143 | 15 |
| 189 | F 25 | −0.0018 −0.0001 −0.0199 | 2.09 | 9.793 | 14 |
| 190 | F 27 | −0.0200 −0.0000 0.0000 | 0.70 | 2.865 | 15 |
| 191 | F 27 | 0.0097 −0.0175 −0.0000 | 0.96 | 4.908 | 13 |
| 192 | F 27 | −0.0018 −0.0001 −0.0199 | 2.24 | 9.963 | 15 |
| 193 | F 29 | −0.0200 −0.0000 0.0000 | 0.53 | 3.232 | 13 |
| 194 | F 29 | 0.0097 −0.0175 −0.0000 | 0.84 | 4.461 | 18 |
| 195 | F 29 | −0.0018 −0.0001 −0.0199 | 1.59 | 8.400 | 16 |
| 196 | F 31 | −0.0200 −0.0000 0.0000 | 1.59 | 7.793 | 11 |
| 197 | F 31 | 0.0097 −0.0175 −0.0000 | 2.34 | 10.372 | 16 |
| 198 | F 31 | −0.0018 −0.0001 −0.0199 | 0.65 | 2.605 | 21 |
| 199 | F 33 | −0.0200 −0.0000 0.0000 | 1.39 | 7.331 | 12 |
| 200 | F 33 | 0.0097 −0.0175 −0.0000 | 0.29 | 3.414 | 12 |
| 201 | F 33 | −0.0018 −0.0001 −0.0199 | 0.27 | 3.430 | 17 |
| 202 | F 35 | −0.0200 −0.0000 0.0000 | 1.39 | 6.993 | 14 |
| 203 | F 35 | 0.0097 −0.0175 −0.0000 | 1.48 | 7.400 | 12 |
| 204 | F 35 | −0.0018 −0.0001 −0.0199 | 1.33 | 7.488 | 11 |
| 205 | F 37 | −0.0200 −0.0000 0.0000 | 1.52 | 7.560 | 14 |
| 206 | F 37 | 0.0097 −0.0175 −0.0000 | 2.33 | 12.099 | 15 |
| 207 | F 37 | −0.0018 −0.0001 −0.0199 | 1.83 | 8.405 | 15 |
| 208 | F 39 | −0.0200 −0.0000 0.0000 | 1.49 | 7.954 | 11 |
| 209 | F 39 | 0.0097 −0.0175 −0.0000 | 0.74 | 4.039 | 14 |
| 210 | F 39 | −0.0018 −0.0001 −0.0199 | 1.66 | 7.688 | 15 |
| 211 | F 41 | −0.0200 −0.0000 0.0000 | 1.45 | 7.384 | 11 |
| 212 | F 41 | 0.0097 −0.0175 −0.0000 | 1.61 | 7.841 | 14 |
| 213 | F 41 | −0.0018 −0.0001 −0.0199 | 1.51 | 7.543 | 12 |
| 214 | F 43 | −0.0200 −0.0000 0.0000 | 1.56 | 7.474 | 15 |
| 215 | F 43 | 0.0097 −0.0175 −0.0000 | 1.60 | 7.828 | 15 |
| 216 | F 43 | −0.0018 −0.0001 −0.0199 | 1.44 | 7.380 | 11 |
| 217 | F 45 | −0.0200 −0.0000 0.0000 | 1.43 | 7.644 | 16 |
| 218 | F 45 | 0.0097 −0.0175 −0.0000 | 2.29 | 11.446 | 11 |
| 219 | F 45 | −0.0018 −0.0001 −0.0199 | 0.84 | 3.977 | 18 |
| 220 | F 47 | −0.0200 −0.0000 0.0000 | 1.56 | 7.927 | 16 |
| 221 | F 47 | 0.0097 −0.0175 −0.0000 | 1.42 | 7.802 | 12 |
| 222 | F 47 | −0.0018 −0.0001 −0.0199 | 0.85 | 4.124 | 17 |
| 223 | F 49 | −0.0200 −0.0000 0.0000 | 0.02 | 1.361 | 15 |
| 224 | F 49 | 0.0097 −0.0175 −0.0000 | 1.86 | 7.391 | 15 |
| 225 | F 49 | −0.0018 −0.0001 −0.0199 | 1.40 | 6.745 | 16 |
| 226 | F 51 | −0.0200 −0.0000 0.0000 | 0.65 | 3.260 | 16 |
| 227 | F 51 | 0.0097 −0.0175 −0.0000 | 0.91 | 4.315 | 13 |
| 228 | F 51 | −0.0018 −0.0001 −0.0199 | 1.95 | 9.469 | 18 |
| 229 | F 53 | −0.0200 −0.0000 0.0000 | 1.38 | 6.961 | 23 |
| 230 | F 53 | 0.0097 −0.0175 −0.0000 | 1.53 | 8.241 | 14 |
| 231 | F 53 | −0.0018 −0.0001 −0.0199 | 1.30 | 7.389 | 12 |
| 232 | F 55 | −0.0200 −0.0000 0.0000 | 1.23 | 7.229 | 12 |
| 233 | F 55 | 0.0097 −0.0175 −0.0000 | 2.53 | 11.946 | 17 |
| 234 | F 55 | −0.0018 −0.0001 −0.0199 | 0.36 | 3.361 | 14 |
| 235 | F 57 | −0.0200 −0.0000 0.0000 | 1.37 | 6.411 | 14 |
| 236 | F 57 | 0.0097 −0.0175 −0.0000 | 0.64 | 2.797 | 12 |
| 237 | F 57 | −0.0018 −0.0001 −0.0199 | 0.75 | 3.429 | 15 |
| 238 | F 59 | −0.0200 −0.0000 0.0000 | 1.48 | 6.888 | 14 |
| 239 | F 59 | 0.0097 −0.0175 −0.0000 | 0.83 | 4.033 | 14 |
| 240 | F 59 | −0.0018 −0.0001 −0.0199 | 0.88 | 4.011 | 15 |
| 241 | F 61 | −0.0200 −0.0000 0.0000 | 1.80 | 8.161 | 18 |
| 242 | F 61 | 0.0097 −0.0175 −0.0000 | 0.70 | 3.857 | 20 |
| 243 | F 61 | −0.0018 −0.0001 −0.0199 | 0.46 | 2.610 | 16 |
| 244 | F 63 | −0.0200 −0.0000 0.0000 | 1.97 | 8.689 | 14 |
| 245 | F 63 | 0.0097 −0.0175 −0.0000 | 2.80 | 13.795 | 12 |
| 246 | F 63 | −0.0018 −0.0001 −0.0199 | 0.59 | 2.556 | 11 |
| 247 | Mg 65 | −0.0200 −0.0000 0.0000 | 2.64 | 13.216 | 16 |
| 248 | Mg 65 | 0.0097 −0.0175 −0.0000 | 2.75 | 13.398 | 15 |
| 249 | Mg 65 | −0.0018 −0.0001 −0.0199 | 2.05 | 10.391 | 13 |
| 250 | Mg 67 | −0.0200 −0.0000 0.0000 | 2.48 | 12.597 | 14 |
| 251 | Mg 67 | 0.0097 −0.0175 −0.0000 | 2.39 | 12.039 | 25 |
| 252 | Mg 67 | −0.0018 −0.0001 −0.0199 | 2.12 | 10.994 | 11 |
| 253 | Mg 69 | −0.0200 −0.0000 0.0000 | 2.64 | 13.333 | 15 |
| 254 | Mg 69 | 0.0097 −0.0175 −0.0000 | 2.46 | 12.381 | 15 |
| 255 | Mg 69 | −0.0018 −0.0001 −0.0199 | 2.22 | 10.580 | 15 |
| 256 | Mg 71 | −0.0200 −0.0000 0.0000 | 2.63 | 12.978 | 18 |
| 257 | Mg 71 | 0.0097 −0.0175 −0.0000 | 2.74 | 14.004 | 14 |
| 258 | Mg 71 | −0.0018 −0.0001 −0.0199 | 2.12 | 9.869 | 14 |
| 259 | Mg 73 | −0.0200 −0.0000 0.0000 | 2.97 | 15.128 | 14 |
| 260 | Mg 73 | 0.0097 −0.0175 −0.0000 | 1.92 | 9.155 | 18 |
| 261 | Mg 73 | −0.0018 −0.0001 −0.0199 | 2.35 | 11.089 | 15 |
| 262 | Mg 75 | −0.0200 −0.0000 0.0000 | 3.08 | 15.165 | 16 |
| 263 | Mg 75 | 0.0097 −0.0175 −0.0000 | 2.23 | 11.484 | 15 |
| 264 | Mg 75 | −0.0018 −0.0001 −0.0199 | 2.33 | 11.499 | 16 |
| 265 | Mg 77 | −0.0200 −0.0000 0.0000 | 2.15 | 10.981 | 17 |
| 266 | Mg 77 | 0.0097 −0.0175 −0.0000 | 2.39 | 11.728 | 16 |
| 267 | Mg 77 | −0.0018 −0.0001 −0.0199 | 2.94 | 13.933 | 18 |
| 268 | Mg 79 | −0.0200 −0.0000 0.0000 | 2.16 | 11.281 | 13 |
| 269 | Mg 79 | 0.0097 −0.0175 −0.0000 | 2.35 | 11.707 | 16 |
| 270 | Mg 79 | −0.0018 −0.0001 −0.0199 | 2.85 | 13.967 | 16 |
| 271 | Mg 81 | −0.0200 −0.0000 0.0000 | 1.78 | 9.955 | 18 |
| 272 | Mg 81 | 0.0097 −0.0175 −0.0000 | 2.06 | 9.451 | 13 |
| 273 | Mg 81 | −0.0018 −0.0001 −0.0199 | 2.94 | 15.182 | 13 |
| 274 | Mg 83 | −0.0200 −0.0000 0.0000 | 2.27 | 11.689 | 44 |
| 275 | Mg 83 | 0.0097 −0.0175 −0.0000 | 2.37 | 11.427 | 13 |
| 276 | Mg 83 | −0.0018 −0.0001 −0.0199 | 2.47 | 12.645 | 15 |
| 277 | Sn 85 | −0.0200 −0.0000 0.0000 | 2.43 | 10.572 | 14 |
| 278 | Sn 85 | 0.0097 −0.0175 −0.0000 | 3.18 | 18.277 | 17 |
| 279 | Sn 85 | −0.0018 −0.0001 −0.0199 | 1.71 | 10.569 | 19 |
| 280 | Sn 87 | −0.0200 −0.0000 0.0000 | 1.80 | 8.019 | 18 |
| 281 | Sn 87 | 0.0097 −0.0175 −0.0000 | 1.36 | 8.254 | 14 |
| 282 | Sn 87 | −0.0018 −0.0001 −0.0199 | 1.87 | 9.996 | 11 |
| 283 | Sn 89 | −0.0200 −0.0000 0.0000 | 2.25 | 10.782 | 15 |
| 284 | Sn 89 | 0.0097 −0.0175 −0.0000 | 3.13 | 12.998 | 12 |
| 285 | Sn 89 | −0.0018 −0.0001 −0.0199 | 2.81 | 11.263 | 15 |
| 286 | Sn 91 | −0.0200 −0.0000 0.0000 | 2.05 | 10.954 | 15 |
| 287 | Sn 91 | 0.0097 −0.0175 −0.0000 | 2.04 | 12.053 | 13 |
| 288 | Sn 91 | −0.0018 −0.0001 −0.0199 | 2.95 | 11.547 | 12 |
| 289 | Sn 93 | −0.0200 −0.0000 0.0000 | 1.87 | 9.771 | 15 |
| 290 | Sn 93 | 0.0097 −0.0175 −0.0000 | 3.03 | 12.969 | 14 |
| 291 | Sn 93 | −0.0018 −0.0001 −0.0199 | 1.49 | 10.287 | 13 |
| 292 | Sn 95 | −0.0200 −0.0000 0.0000 | 1.77 | 8.937 | 16 |
| 293 | Sn 95 | 0.0097 −0.0175 −0.0000 | 2.32 | 12.572 | 12 |
| 294 | Sn 95 | −0.0018 −0.0001 −0.0199 | 1.23 | 8.443 | 14 |
| 295 | Sn 97 | −0.0200 −0.0000 0.0000 | 1.57 | 8.683 | 13 |
| 296 | Sn 97 | 0.0097 −0.0175 −0.0000 | 2.95 | 12.874 | 20 |
| 297 | Sn 97 | −0.0018 −0.0001 −0.0199 | 1.46 | 8.928 | 16 |
| 298 | Sn 99 | −0.0200 −0.0000 0.0000 | 1.81 | 10.387 | 14 |
| 299 | Sn 99 | 0.0097 −0.0175 −0.0000 | 2.45 | 12.059 | 16 |
| 300 | Sn 99 | −0.0018 −0.0001 −0.0199 | 1.66 | 9.962 | 16 |

## The run that the report quotes

```
DAV:  11    -0.981309706954E+03   -0.13766E-04   -0.87624E-05 12352   0.633E-02    0.533E-02
DAV:  12    -0.981309713441E+03   -0.64877E-05   -0.21329E-06  5128   0.236E-02    0.469E-02
DAV:  13    -0.981309791188E+03   -0.77747E-04   -0.14887E-04 12112   0.145E-01    0.517E-02
DAV:  14    -0.981309679146E+03    0.11204E-03   -0.26724E-05  7968   0.851E-02    0.484E-02
DAV:  15    -0.981309760305E+03   -0.81159E-04   -0.14241E-05  6304   0.104E-01    0.601E-02
DAV:  16    -0.981309769419E+03   -0.91136E-05   -0.47280E-05 11400   0.656E-02    0.654E-02
DAV:  17    -0.981309769958E+03   -0.53899E-06   -0.93306E-06  5696   0.195E-02
   1 F= -.98130977E+03 E0= -.98130977E+03  d E =-.452317E-27
```

```
  FREE ENERGIE OF THE ION-ELECTRON SYSTEM (eV)
  ---------------------------------------------------
  free  energy   TOTEN  =      -981.30976996 eV

  energy  without entropy=     -981.30976996  energy(sigma->0) =     -981.30976996
 POSITION                                       TOTAL-FORCE (eV/Angst)
 -----------------------------------------------------------------------------------
      4.24504      7.68133     11.84610        -0.000721      0.023795      0.002875
     -1.16998      7.67264     11.84907         0.007788      0.012468      0.008683
      1.53132      6.94115     11.82094        -0.004807     -0.015157      0.013789
      6.94634      6.94984     11.81796         0.009670     -0.006638      0.007470
      2.44764      2.22925      1.24260         0.008537     -0.022237      0.008029
      7.86267      2.23794      1.23962        -0.008547      0.005686      0.018366
      5.11561      2.70613      1.13085         0.077326     -0.110039     -0.047714
     -0.29942      2.69744      1.13382        -0.001411     -0.021688      0.019852
      1.48357      2.97790      6.60118         0.001366      0.001067     -0.003884
      6.89860      2.98659      6.59820         0.000642      0.001174     -0.005145
      4.18474      1.80550      6.64908         0.001020      0.000818     -0.002432
      9.59976      1.81419      6.64610         0.000086      0.001587      0.000378
      4.96300      4.32151      8.01400         0.003077     -0.001346     -0.006690
     -0.45203      4.31282      8.01698         0.002114     -0.000640     -0.007275
      2.24224      0.47758      8.03783        -0.003357      0.002751     -0.006760
      7.65727      0.48627      8.03485        -0.004576      0.003026     -0.006827
      1.65371      5.41127      4.94442        -0.000742     -0.002653      0.006895
      7.06873      5.41996      4.94144         0.003791     -0.003988      0.004276
      4.34747      9.19144      4.94958         0.002690     -0.003238      0.003982
     -1.06755      9.18275      4.95256         0.002835     -0.002318      0.002225
      3.22836      2.80065      9.06710        -0.000134     -0.000196     -0.006408
      8.64338      2.80934      9.06412        -0.000845      0.000312     -0.005861
      5.94419      2.03467      9.07086        -0.000403      0.001992     -0.006417
      0.52916      2.02598      9.07384        -0.000654      0.002328     -0.006618
      4.73512      2.76307     11.61296         0.007137     -0.000428      0.011779
     10.15015      2.77176     11.60998         0.001924      0.004437      0.007769
      2.04571      2.03822     11.64058         0.005471     -0.002254      0.011745
      7.46074      2.04691     11.63761         0.002637      0.002745      0.018001
      4.67470      7.50959      1.41806        -0.002709      0.000162     -0.004558
     -0.74032      7.50090      1.42104        -0.005469     -0.003698     -0.003598
      2.73173      9.50673      2.66705        -0.004078      0.022835      0.008795
     -2.68330      9.49804      2.67003         0.005984      0.014872      0.005999
      1.16741      9.53554     10.54740        -0.001592     -0.021138     -0.018663
     -4.24762      9.52685     10.55038        -0.000991     -0.021417     -0.019003
      5.09755      9.32136      7.33005        -0.000571      0.001175     -0.005510
     -0.31748      9.31267      7.33303        -0.000746      0.001265     -0.006226
      0.63179      7.67581      3.91036        -0.002440     -0.000226      0.004786
      6.04681      7.68450      3.90738         0.001885     -0.001486      0.005623
      3.37958      6.91102      3.88695        -0.004451     -0.003140      0.004734
     -2.03545      6.90233      3.88992        -0.001907     -0.005755      0.003891
      1.48662      0.34775      5.67531         0.003009      0.003086     -0.001354
      6.90164      0.35644      5.67233         0.001097      0.004906     -0.004290
      4.21774      4.44344      5.63481         0.004779     -0.002680      0.007167
     -1.19729      4.43475      5.63779         0.001545      0.001785      0.001504
      2.42117      7.86885      6.36644        -0.002809      0.001426     -0.000034
     -2.99386      7.86016      6.36942        -0.001030      0.000067     -0.001105
      5.12841      6.69694      6.37298         0.000216     -0.003136     -0.002056
     -0.28661      6.68825      6.37596        -0.001748     -0.002750     -0.002973
      4.16041      2.25183      3.69995         0.026050     -0.145858      0.109627
      9.57543      2.26052      3.69697        -0.015011      0.010633      0.004338
      1.98871      6.88859      1.36913        -0.001719      0.004511      0.001151
     -3.42632      6.87990      1.37211         0.002088      0.000870      0.002708
      2.38058      5.23662      7.31288        -0.000141     -0.004938     -0.004248
      7.79560      5.24531      7.30990         0.000260     -0.005289     -0.006027
      3.88964      5.09155     10.52307        -0.011874      0.002337     -0.018626
     -1.52539      5.08286     10.52604        -0.008948      0.001445     -0.013018
      0.57593      4.74740      2.60780        -0.000066      0.007231      0.000619
      5.99096      4.75609      2.60482         0.045012      0.003846     -0.000249
      5.45906      0.11372      2.32808         0.001935      0.008560      0.004044
     10.87409      0.12241      2.32511         0.005433      0.006225      0.003635
      1.13880      4.60243     10.24656         0.008429     -0.001929     -0.002460
      6.55383      4.61112     10.24358         0.010571     -0.003181     -0.003200
      3.83013      0.21547     10.25275         0.012047      0.010917      0.007670
      9.24516      0.22416     10.24977         0.010622      0.012021      0.006688
      3.29878      6.21125      5.75182        -0.000278      0.000662     -0.010265
     -2.11625      6.20256      5.75480        -0.001272      0.003413     -0.000768
      0.57272      8.35351      5.76185         0.000179     -0.006444     -0.000393
      5.98775      8.36220      5.75887        -0.003273     -0.004489     -0.001846
      6.01858      1.33471      7.22892         0.001012     -0.001344      0.008006
      0.60356      1.32602      7.23189        -0.000406     -0.001130      0.005653
      3.32561      3.47215      7.20041         0.001484      0.003286      0.005722
      8.74064      3.48084      7.19743         0.003012      0.000045      0.005935
      6.00510      4.82141      6.45146        -0.002342      0.006469      0.005905
      0.59007      4.81272      6.45444         0.002575      0.004726      0.003967
      3.30874      9.74832      6.47677         0.004945     -0.005078      0.001871
     -2.10629      9.73963      6.47975         0.000949     -0.005457      0.004166
      4.93895      3.55329      9.86360        -0.003360      0.004741      0.008863
     -0.47608      3.54460      9.86658        -0.001515      0.001716      0.008521
      2.23224      1.27535      9.87325        -0.005469     -0.002208      0.005265
      7.64727      1.28404      9.87027        -0.003540     -0.003668      0.003060
      1.65450      6.22978      3.13706         0.007360     -0.013281     -0.007757
      7.06953      6.23847      3.13408        -0.017390      0.000433     -0.005128
      4.33763      8.49808      3.07988        -0.003504     -0.006428     -0.003975
     -1.07739      8.48939      3.08286        -0.003949     -0.004394     -0.003748
      3.96216      3.81537      2.44857        -0.162862      0.308324     -0.026206
     -1.46254      3.82418      2.45155         0.025018     -0.010821     -0.019667
      1.48297      1.49271      3.05199        -0.012818     -0.015848     -0.009780
      6.89800      1.50140      3.04901         0.040850     -0.029876     -0.010231
      2.28487      6.32447      9.96730         0.005533      0.029067      0.028333
      7.69990      6.33316      9.96432        -0.000100      0.032518      0.030021
      5.00967      8.27982      9.99065        -0.009859     -0.027275      0.038742
     -0.40536      8.27113      9.99363        -0.009437     -0.026635      0.034647
      5.27118      6.14563     12.83083        -0.010817      0.002979     -0.015647
     -0.14385      6.13694     12.83381        -0.003925      0.023389     -0.029510
      2.55678      8.48548     12.88356         0.008038     -0.021331     -0.028725
     -2.85825      8.47679     12.88653        -0.002887     -0.017624     -0.028957
      3.99995      1.20033      0.17444        -0.021456     -0.009625     -0.042770
      9.41497      1.20902      0.17146        -0.002238      0.015861     -0.014555
      1.28790      3.57877      0.07303        -0.009376      0.005779     -0.009442
      6.70293      3.58746      0.07005         0.006546      0.004628     -0.029171
 -----------------------------------------------------------------------------------
    total drift:                                0.002297     -0.011116      0.024215
```

## Frequencies at the wave vectors that the supercell holds, in THz

(0.500, 0.500, 0.000): 1.66 1.68 1.73 1.78 1.87 1.90 2.01 2.18 2.21 2.32 2.45 2.49 2.53 2.59 2.62 2.79 3.11 3.19 3.27 3.31 3.42 3.46 3.53 3.59 3.68 3.72 3.82 3.90 3.93 4.12 4.20 4.27 4.43 4.47 4.54 4.59 4.65 4.71 4.78 4.83 4.94 5.00 5.05 5.18 5.32 5.35 5.43 5.54 5.60 5.67 5.74 5.79 5.89 5.96 6.01 6.08 6.13 6.19 6.29 6.35 6.40 6.46 6.57 6.62 6.67 6.81 6.84 7.01 7.14 7.29 7.43 7.49 7.54 7.57 7.66 7.79 7.81 7.91 8.25 8.34 8.42 8.48 8.57 8.85 9.03 9.08 9.10 9.24 9.36 9.46 9.55 9.70 9.77 9.96 10.33 10.35 10.44 10.53 10.70 10.82 10.88 10.96 11.20 11.29 11.39 11.55 11.61 11.78 11.92 12.08 12.29 12.38 12.53 12.74 12.77 12.91 13.05 13.12 13.22 13.29 13.34 13.44 13.53 13.59 13.62 13.85 13.87 13.99 14.08 14.24 14.29 14.44 14.54 14.64 14.89 14.99 15.06 15.30 15.58 15.60 15.71 15.81 16.12 16.23 16.35 16.54 16.58 16.98 17.40 17.63
